# A swap for S3: NaInAgHgO2

Its self-consistent runs, the preliminary ones and those for corrections included. Energies and band edges depend on the cutoff and k-points, and different programs and functionals share no zero
| Program | Functional | Cutoff (eV) | Cell | Å³/atom | k-points | Energy (eV) | Pressure (GPa) | Largest force (eV/Å) |
| --- | --- | --- | --- | --- | --- | --- | --- | --- |
| Our DFT code | r2scan+rvv10 | 500 | Na6Ag6Hg6In6O12 | 15.465 | 9 | −177979.98394 | −0.088 | 0.1202 |
| Our DFT code | r2scan+rvv10 | 500 | Na6Ag6Hg6In6O12 | 15.488 | 33 | −177979.97860 | −0.008 | 0.0032 |
| Our DFT code | r2scan+rvv10 | 500 | Na6Ag6Hg6In6O12 | 15.488 | 57 | −177979.98272 | −0.012 | 0.0255 |
| Our DFT code | r2scan+rvv10 | 500 | Na18Ag18Hg18In18O36 | 15.488 | 6 | −533939.93533 | −0.003 | 0.0109 |
| Our DFT code | r2scan+rvv10 (spin) | 500 | Na18Ag18Hg18In18O36 | 15.488 | 6 | −533939.93533 | −0.003 | 0.0109 |
| Our DFT code | r2scan+rvv10 (spin) | 500 | Na18Ag18Hg18In18O36 | 15.488 | 6 | −533939.93533 | −0.003 | 0.0110 |
| Our DFT code | r2scan+rvv10 | 500 | Na18Ag18Hg18In18O36 | 15.488 | 6 | −533939.94089 | −0.081 | 0.0068 |
| Our DFT code | r2scan+rvv10 (spin) | 500 | Na18Ag18Hg18In18O36 | 15.488 | 6 | −533939.94089 | −0.081 | 0.0069 |
| Our DFT code | r2scan+rvv10 (spin) | 500 | Na18Ag18Hg18In18O36 | 15.488 | 6 | −533939.94089 | −0.081 | 0.0068 |
| Our DFT code | r2scan+rvv10 | 500 | Na18Ag18Hg18In18O36 | 15.488 | 6 | −533939.91679 | −0.109 | 0.0097 |
| Our DFT code | r2scan+rvv10 (spin) | 500 | Na18Ag18Hg18In18O36 | 15.488 | 6 | −533939.91679 | −0.109 | 0.0097 |
| Our DFT code | r2scan+rvv10 | 500 | Na6Ag6Hg6In6O12 | 15.488 | 86 | −177979.98482 | −0.016 | 0.0339 |
| Our DFT code | r2scan+rvv10 | 500 | Na6Ag6Hg6In6O12 | 15.488 | 33 | −177979.97833 |  |  |
| Our DFT code | r2scan+rvv10 | 500 | Na6Ag6Hg6In6O12 | 15.488 | 23 | −177979.99737 | −0.057 | 0.0678 |
| Our DFT code | r2scan+rvv10 | 500 | Na18Ag18Hg18In18O36 | 15.488 | 31 | −533939.84702 | −0.052 | 0.0372 |
| Our DFT code | r2scan+rvv10 | 500 | Na18Ag18Hg18In18O36 | 15.488 | 31 | −533939.86913 | 0.026 | 0.0552 |
| Our DFT code | r2scan+rvv10 | 500 | Na18Ag18Hg18In18O36 | 15.488 | 31 | −533939.83414 | −0.075 | 0.0576 |
| Our DFT code | r2scan+rvv10 | 500 | Na18Ag18Hg18In18O36 | 15.488 | 6 | −533940.00173 | −0.070 | 0.0088 |
| Our DFT code | r2scan+rvv10 | 500 | Na18Ag18Hg18In18O36 | 15.488 | 31 | −533939.95496 | −0.029 | 0.0374 |
